# A search for surface states for F1-1: LiErAlPbBr9

Its self-consistent runs, the preliminary ones and those for corrections included. Energies and band edges depend on the cutoff and k-points, and different programs and functionals share no zero. A gap that is reported also takes in k-points off these meshes
| Program | Functional | Cutoff (eV) | Cell | Å³/atom | k-points | Energy (eV) | Band edges on its mesh (eV) | Pressure (GPa) | Largest force (eV/Å) |
| --- | --- | --- | --- | --- | --- | --- | --- | --- | --- |
| Our DFT code | pbesol (4f in the core) | 500 | Li2Pb2Er2Al2Br18 | 31.274 | 10 | −90863.20257 | 2.2658 5.8246 | −0.127 | 0.1576 |
| Our DFT code | pbesol (4f in the core) | 500 | Li2Pb2Er2Al2Br18 | 31.274 | 26 | −90863.20264 | 2.2657 5.8203 | −0.127 | 0.1576 |
| Our DFT code | pbesol (4f in the core) | 500 | Li2Pb2Er2Al2Br18 | 31.274 | 10 | −90863.20257 | 2.2658 5.8246 |  |  |
| Our DFT code | pbesol (4f in the core) | 500 | Br54Al6Pb6Er6Li6 | 53.532 | 4 | −272589.51259 | −1.6042 2.0651 | −0.101 | 0.1549 |
| Our DFT code | pbesol (4f in the core) | 500 | Li2Pb2Er2Al2Br18 | 31.274 | 14 | −90863.20240 | 2.2658 5.8977 | −0.127 | 0.1575 |
| Our DFT code | pbesol (4f in the core) | 500 | Br36Al4Pb4Er4Li4 | 64.661 | 2 | −181726.35843 | −2.5726 1.1763 | −0.001 | 0.0980 |
| Our DFT code | pbesol (4f in the core) | 500 | Br36Al4Pb4Er4Li4 | 64.661 | 4 | −181726.35574 | −2.5725 1.1724 | −0.001 | 0.0960 |
| Our DFT code | pbesol (4f in the core) | 500 | Br54Pb6Al6Li6Er6 | 57.669 | 2 | −272589.21167 | −1.9429 1.6302 | −0.122 | 0.3980 |
| Our DFT code | pbesol (4f in the core) | 500 | Li2Pb2Er2Al2Br18 | 31.274 | 8 | −90863.20254 | 2.2658 5.9074 | −0.127 | 0.1575 |
| Our DFT code | pbesol (4f in the core) | 500 | Br36Pb4Al4Li4Er4 | 70.866 | 2 | −181726.14095 | −2.8349 0.7807 | −0.005 | 0.1374 |
| Our DFT code | pbesol (4f in the core) | 500 | Br36Pb4Al4Li4Er4 | 70.866 | 2 | −181726.14095 | −2.8348 0.7807 | −0.005 | 0.1374 |
| Our DFT code | pbesol (4f in the core) | 500 | Br36Al4Pb4Li4Er4 | 46.271 | 5 | −181726.06400 | −0.3750 2.5396 | −0.150 | 0.4616 |
| Our DFT code | pbesol (4f in the core) | 500 | Li2Pb2Er2Al2Br18 | 31.274 | 10 | −90863.20237 | 2.2658 5.8977 | −0.127 | 0.1575 |
| Our DFT code | pbesol (4f in the core) | 500 | Br54Li6Al6Pb6Er6 | 52.975 | 4 | −272587.05044 | −0.6431 2.0595 | −0.210 | 1.6236 |
| Our DFT code | pbesol (4f in the core) | 500 | Li2Pb2Er2Al2Br18 | 31.274 | 14 | −90863.20241 | 2.2658 5.8977 | −0.127 | 0.1575 |
| Our DFT code | pbesol (4f in the core) | 500 | Br54Al6Pb6Er6Li6 | 53.532 | 2 | −272589.60786 | −1.6380 2.0859 | −0.050 | 0.1518 |
| Our DFT code | pbesol (4f in the core) | 500 | Br54Al6Pb6Er6Li6 | 53.532 | 4 | −272589.60355 | −1.6350 2.0829 | −0.049 | 0.1515 |
| Our DFT code | pbesol (4f in the core) | 500 | Li2Pb2Er2Al2Br18 | 31.274 | 7 | −90863.20254 | 2.2658 5.9074 | −0.127 | 0.1575 |
